# The study of a defect for F1-1: Al5Bi2Cl21

Its self-consistent runs, the preliminary ones and those for corrections included. Energies and band edges depend on the cutoff and k-points, and different programs and functionals share no zero. A gap that is reported also takes in k-points off these meshes
| Program | Functional | Cutoff (eV) | Cell | Å³/atom | k-points | Energy (eV) | Band edges on its mesh (eV) | Pressure (GPa) | Largest force (eV/Å) |
| --- | --- | --- | --- | --- | --- | --- | --- | --- | --- |
| Our DFT code | r2scan+rvv10 | 500 | Bi4Al10Cl42 | 24.699 | 6 | −100600.69389 | 2.0645 6.1260 | 0.099 | 0.0342 |
| Our DFT code | r2scan+rvv10 | 500 | Bi4Al10Cl42 | 24.735 | 6 | −100600.69558 | 2.0519 6.1182 | 0.000 | 0.0029 |
| Our DFT code | r2scan+rvv10 | 500 | Bi4Al10Cl42 | 24.735 | 18 | −100600.69562 | 2.0452 6.0983 | 0.000 | 0.0029 |
| Our DFT code | r2scan (the frozen core as stored) | 500 | Bi4Al10Cl42 | 24.735 | 6 | −100644.81059 | 2.0485 6.1384 | 0.621 | 0.0494 |
| Our DFT code | r2scan (the frozen core as stored) | 500 | Bi4Al10Cl42 | 24.735 | 18 | −100644.81063 | 2.0419 6.1188 | 0.621 | 0.0494 |
| Our DFT code | r2scan (the frozen core as stored) | 500 | Bi4Al10Cl42 | 24.735 | 18 | −100644.81063 | 2.0419 6.1188 |  |  |
| Our DFT code | hse06 (the frozen core as stored) | 500 | Bi4Al10Cl42 | 24.735 | 3 | −100423.90568 | 1.5872 6.2805 |  |  |
| Our DFT code | r2scan (the frozen core as stored) | 500 | Bi4Al10Cl42 | 24.735 | 10 | −100644.81064 | 2.0438 6.1254 | 0.621 | 0.0494 |
| VASP | r2scan | 420 | Bi4Al10Cl42 | 24.735 | 10 | −643.46742 |  | 0.354 | 0.0683 |
| VASP | r2scan+rvv10 | 420 | Bi4Al10Cl42 | 24.735 | 10 | −633.05881 |  | −0.291 | 0.0334 |
| Our DFT code | r2scan | 500 | Bi4Al10Cl42 | 24.735 | 6 | −100644.96897 | 2.0560 6.1460 | 0.699 | 0.0317 |
| Our DFT code | r2scan | 500 | Bi4Al10Cl42 | 24.735 | 18 | −100644.96900 | 2.0494 6.1263 | 0.699 | 0.0317 |
| Our DFT code | r2scan | 500 | Bi4Al10Cl42 | 24.735 | 6 | −100644.96897 | 2.0560 6.1460 |  |  |
| VASP | r2scan+rvv10 | 420 | Al1 | 15.904 | 120 | −6.67245 |  | −0.493 | 0.0000 |
| VASP | r2scan+rvv10 | 420 | Bi2 | 36.734 | 85 | −116.42882 |  | −0.655 | 0.0733 |
| VASP | r2scan+rvv10 (spin) | 420 | O2 | 764.940 | 1 | −11.34130 |  | −0.025 | 1.5171 |
| Our DFT code | r2scan+rvv10 (spin) | 500 | Al2Cl6 | 23.425 | 22 | −7591.51252 | 1.0678 7.1257 | −0.875 | 0.0250 |
| Our DFT code | r2scan+rvv10 | 500 | Al2Cl6 | 22.046 | 14 | −7591.54502 | 1.8415 7.6975 | −0.001 | 0.0043 |
| Our DFT code | r2scan+rvv10 | 500 | Al2Cl6 | 22.046 | 77 | −7591.54532 | 1.8414 7.6581 | −0.001 | 0.0043 |
| Our DFT code | r2scan+rvv10 (spin) | 500 | Bi2Cl6 | 27.472 | 17 | −31321.99264 | 2.9512 6.2698 | −0.749 | 0.0337 |
| Our DFT code | r2scan+rvv10 | 500 | Bi2Cl6 | 25.766 | 12 | −31322.02816 | 3.7277 7.0363 | 0.016 | 0.0173 |
| Our DFT code | r2scan+rvv10 | 500 | Bi2Cl6 | 25.742 | 12 | −31322.02838 | 3.7377 7.0442 | 0.002 | 0.0005 |
| Our DFT code | r2scan+rvv10 | 500 | Bi2Cl6 | 25.742 | 52 | −31322.02897 | 3.7778 6.9941 | 0.000 | 0.0006 |
| Our DFT code | r2scan+rvv10 (spin) | 500 | Al4O6 | 8.514 | 17 | −5587.45720 | 7.3149 14.3752 | −1.655 | 0.0150 |
| Our DFT code | r2scan+rvv10 | 500 | Al4O6 | 8.462 | 13 | −5587.45990 | 7.3978 14.5325 | −0.080 | 0.0134 |
| Our DFT code | r2scan+rvv10 | 500 | Al4O6 | 8.462 | 55 | −5587.46000 | 7.3978 14.5325 | −0.079 | 0.0134 |

Its other runs
| Program | Run | Functional | Cutoff or basis | Atoms | k-mesh | Charge | Energy (eV) | Levels round the gap (eV) |
| --- | --- | --- | --- | --- | --- | --- | --- | --- |
| VASP | supercell | pbesol | 300 eV | 56 | one point |  | −218.49695 | 0.881 0.918 4.604 4.733 |
| VASP | supercell | pbesol | 300 eV | 56 | one point | -1 | −219.07518 | 1.029 1.270 4.572 4.670 |
| VASP | supercell | pbesol | 300 eV | 56 | one point | -1 | −219.34854 | 1.070 1.280 4.404 4.531 |
| VASP | supercell | pbesol | 300 eV | 56 | one point | -1 | −219.51886 | 1.383 1.563 4.434 4.563 |
| VASP | supercell | pbesol | 300 eV | 56 | one point | +1 | −221.44162 | 0.747 0.773 0.811 4.410 |
| VASP | supercell | pbesol | 300 eV | 56 | one point | +1 | −222.43687 | 0.832 0.882 3.329 4.535 |
| VASP | supercell | pbesol | 300 eV | 56 | one point | +1 | −222.40262 | 0.816 0.875 3.296 4.554 |
| VASP | supercell | pbesol | 300 eV | 56 | one point | -1 | −219.40464 | 1.071 1.209 4.409 4.535 |
| VASP | supercell | pbesol | 300 eV | 56 | one point |  | −220.77866 | 0.753 0.789 4.410 4.596; 0.757 0.792 1.123 4.426 |
| VASP | supercell | pbesol | 300 eV | 56 | one point |  | −220.85763 | 0.802 0.817 4.526 4.655; 0.817 0.858 1.566 4.528 |
| VASP | supercell | pbesol | 300 eV | 56 | one point |  | −220.85776 | 0.805 0.817 4.530 4.657; 0.815 0.862 1.541 4.532 |
| VASP | supercell | r2scan+rvv10 | 420 eV | 56 | one point |  | −633.08177 | 0.600 0.639 4.777 4.881 |
| VASP | supercell | r2scan+rvv10 | 420 eV | 56 | one point | -1 | −630.84864 | 1.103 1.319 4.587 4.705 |
| VASP | supercell | r2scan+rvv10 | 420 eV | 56 | one point | +1 | −633.30122 | 0.549 0.602 3.434 4.695 |
| VASP | supercell | r2scan+rvv10 | 420 eV | 56 | one point |  | −632.11091 | 0.511 0.534 4.692 4.806; 0.526 0.545 1.952 4.694 |
| VASP | supercell | pbesol | 300 eV | 56 | one point |  | −218.49380 | 0.892 0.922 4.615 4.735 |
| VASP | supercell | r2scan+rvv10 | 420 eV | 56 | one point | -1 | −629.38179 | 2.608 3.558 4.525 4.645 |
